# Thermodynamic integration for F1-1: Li20Zr2Ti

Its self-consistent runs, the preliminary ones and those for corrections included. Energies and band edges depend on the cutoff and k-points, and different programs and functionals share no zero
| Program | Functional | Cutoff (eV) | Cell | Å³/atom | k-points | Energy (eV) | Pressure (GPa) | Largest force (eV/Å) |
| --- | --- | --- | --- | --- | --- | --- | --- | --- |
| VASP | r2scan+rvv10 | 600 | Li20Zr2Ti1 | 20.738 | 78 | −144.29725 | −0.276 | 0.0301 |
| VASP | r2scan+rvv10 | 600 | Li40Zr4Ti2 | 21.639 | 25 | −287.84771 | −0.672 | 0.6850 |
| VASP | r2scan+rvv10 | 600 | Li40Zr4Ti2 | 23.021 | 25 | −285.61821 | −0.681 | 1.7902 |
| VASP | r2scan+rvv10 | 600 | Li40Zr4Ti2 | 21.715 | 25 | −286.83680 | −0.632 | 1.3466 |
| VASP | r2scan+rvv10 | 600 | Li40Zr4Ti2 | 22.090 | 25 | −285.94640 | −0.642 | 1.0575 |
| VASP | r2scan+rvv10 | 600 | Li40Zr4Ti2 | 22.504 | 25 | −285.74204 | −1.017 | 1.0052 |
| VASP | r2scan+rvv10 | 600 | Li40Zr4Ti2 | 20.653 | 25 | −288.34133 | −0.005 | 0.4355 |
| VASP | r2scan+rvv10 | 600 | Li40Zr4Ti2 | 21.786 | 25 | −285.69946 | −0.416 | 1.8950 |
| VASP | r2scan+rvv10 | 600 | Li40Zr4Ti2 | 21.486 | 25 | −287.02772 | −0.256 | 1.0400 |
| VASP | r2scan+rvv10 | 600 | Li40Zr4Ti2 | 20.996 | 25 | −288.11150 | −0.225 | 0.6032 |
| VASP | r2scan+rvv10 | 600 | Li40Zr4Ti2 | 21.313 | 25 | −287.35305 | −0.453 | 1.2402 |
| VASP | r2scan+rvv10 | 600 | Li40Zr4Ti2 | 21.883 | 25 | −286.96096 | −1.114 | 1.2482 |
| VASP | r2scan+rvv10 | 600 | Li40Zr4Ti2 | 20.276 | 25 | −287.66370 | −0.009 | 0.8656 |
| VASP | r2scan+rvv10 | 600 | Li40Zr4Ti2 | 21.357 | 25 | −286.80521 | −0.331 | 1.1707 |
